# The study of a defect for S2: KLuBr4

Its self-consistent runs, the preliminary ones and those for corrections included. Energies and band edges depend on the cutoff and k-points, and different programs and functionals share no zero. A gap that is reported also takes in k-points off these meshes
| Program | Functional | Cutoff (eV) | Cell | Å³/atom | k-points | Energy (eV) | Band edges on its mesh (eV) | Pressure (GPa) | Largest force (eV/Å) |
| --- | --- | --- | --- | --- | --- | --- | --- | --- | --- |
| Our DFT code | r2scan+rvv10 | 500 | K4Lu4Br16 | 33.691 | 6 | −109843.32368 | 2.3522 7.0480 | −0.185 | 0.0515 |
| Our DFT code | r2scan+rvv10 | 500 | K4Lu4Br16 | 33.539 | 6 | −109843.32695 | 2.3945 7.0970 | 0.005 | 0.0060 |
| Our DFT code | r2scan+rvv10 | 500 | K4Lu4Br16 | 33.539 | 21 | −109843.32723 | 2.3945 7.0886 | 0.005 | 0.0061 |
| Our DFT code | r2scan (the frozen core as stored) | 500 | K4Lu4Br16 | 33.539 | 6 | −109880.01508 | 2.4020 7.1315 | 0.658 | 0.0171 |
| Our DFT code | r2scan (the frozen core as stored) | 500 | K4Lu4Br16 | 33.539 | 21 | −109880.01533 | 2.4020 7.1241 | 0.658 | 0.0171 |
| Our DFT code | r2scan (the frozen core as stored) | 500 | K4Lu4Br16 | 33.539 | 21 | −109880.01533 | 2.4020 7.1241 |  |  |
| Our DFT code | hse06 (the frozen core as stored) | 500 | K4Lu4Br16 | 33.539 | 4 | −109690.79692 | 1.9533 7.4800 |  |  |
| Our DFT code | r2scan (the frozen core as stored) | 500 | K4Lu4Br16 | 33.539 | 12 | −109880.01532 | 2.4020 7.1237 | 0.658 | 0.0171 |
| VASP | r2scan | 420 | K4Lu4Br16 | 33.539 | 12 | −437.79925 |  | 0.818 | 0.0272 |
| VASP | r2scan+rvv10 | 420 | K4Lu4Br16 | 33.539 | 12 | −430.17561 |  | 0.214 | 0.0403 |
| Our DFT code | r2scan | 500 | K4Lu4Br16 | 33.539 | 6 | −109880.01983 | 2.4073 7.1351 | 0.676 | 0.0160 |
| Our DFT code | r2scan | 500 | K4Lu4Br16 | 33.539 | 21 | −109880.02009 | 2.4073 7.1277 | 0.676 | 0.0160 |
| Our DFT code | r2scan | 500 | K4Lu4Br16 | 33.539 | 6 | −109880.01983 | 2.4073 7.1351 |  |  |
| Our DFT code | r2scan | 500 | K4Lu4Br16 | 33.539 | 7 | −109880.01983 | 2.4073 7.1350 |  |  |
| VASP | r2scan+rvv10 | 420 | K4Lu4Br16 | 33.539 | 12 | −430.17561 |  | 0.220 | 0.0403 |
| VASP | r2scan+rvv10 | 420 | K1 | 76.265 | 35 | −5.71510 |  | −0.081 | 0.0000 |
| VASP | r2scan+rvv10 | 420 | Lu2 | 28.982 | 95 | −74.58162 |  | −0.490 | 0.0000 |
| VASP | r2scan+rvv10 (spin) | 420 | O2 | 764.940 | 1 | −11.34130 |  | −0.025 | 1.5171 |
| Our DFT code | r2scan+rvv10 (spin) | 500 | Lu2Br6 | 36.146 | 14 | −46247.11434 | 1.7738 6.4615 | −0.588 | 0.0665 |
| Our DFT code | r2scan+rvv10 | 500 | Lu2Br6 | 32.481 | 10 | −46247.20155 | 3.0421 7.4680 | 0.110 | 0.0125 |
| Our DFT code | r2scan+rvv10 | 500 | Lu2Br6 | 32.677 | 10 | −46247.20200 | 2.9685 7.4154 | 0.001 | 0.0007 |
| Our DFT code | r2scan+rvv10 | 500 | Lu2Br6 | 32.677 | 55 | −46247.20237 | 2.9685 7.2463 | 0.001 | 0.0007 |
| Our DFT code | r2scan+rvv10 (spin) | 500 | K8Lu4Br20 | 30.906 | 6 | −127192.64953 | 3.0545 7.8544 | −0.629 | 0.0583 |
| Our DFT code | r2scan+rvv10 | 500 | K8Lu4Br20 | 29.704 | 5 | −127192.74566 | 3.4355 8.2111 | 0.077 | 0.0270 |
| Our DFT code | r2scan+rvv10 | 500 | K8Lu4Br20 | 29.704 | 16 | −127192.74663 | 3.4354 8.2035 | 0.077 | 0.0267 |
| Our DFT code | r2scan+rvv10 (spin) | 500 | K4Br12 | 33.009 | 10 | −39681.20684 | 1.5678 3.9911 | −0.640 | 0.0572 |
| Our DFT code | r2scan+rvv10 | 500 | K4Br12 | 31.429 | 6 | −39681.26443 | 2.0163 4.3978 | 0.055 | 0.0139 |
| Our DFT code | r2scan+rvv10 | 500 | K4Br12 | 31.429 | 24 | −39681.26421 | 2.0163 4.4145 | 0.055 | 0.0136 |
| Our DFT code | r2scan+rvv10 (spin) | 500 | Lu2O2Br2 | 20.253 | 25 | −36215.18776 | 7.4510 11.5147 | −1.232 | 0.1591 |
| Our DFT code | r2scan+rvv10 | 500 | Lu2O2Br2 | 19.672 | 20 | −36215.20211 | 7.8506 12.0003 | −0.046 | 0.0132 |
| Our DFT code | r2scan+rvv10 | 500 | Lu2O2Br2 | 19.647 | 20 | −36215.20216 | 7.8686 12.0245 | 0.001 | 0.0054 |
| Our DFT code | r2scan+rvv10 | 500 | Lu2O2Br2 | 19.647 | 102 | −36215.20242 | 7.8611 12.0611 | 0.001 | 0.0054 |

Its other runs
| Program | Run | Functional | Cutoff or basis | Atoms | k-mesh | Charge | Energy (eV) | Levels round the gap (eV) |
| --- | --- | --- | --- | --- | --- | --- | --- | --- |
| VASP | supercell | pbesol | 300 eV | 48 | one point |  | −193.94926 | −1.447 −1.391 2.869 2.901 |
| VASP | supercell | pbesol | 300 eV | 48 | one point | -1 | −196.69398 | −0.927 −0.722 2.657 2.754 |
| VASP | supercell | pbesol | 300 eV | 48 | one point | -1 | −198.16299 | −1.306 −1.227 2.650 2.726 |
| VASP | supercell | pbesol | 300 eV | 48 | one point | -1 | −198.08345 | −1.326 −1.251 2.656 2.757 |
| VASP | supercell | pbesol | 300 eV | 48 | one point | +1 | −196.08233 | −1.341 −1.262 0.005 2.708 |
| VASP | supercell | pbesol | 300 eV | 48 | one point | +1 | −196.23175 | −1.391 −1.317 0.779 2.689 |
| VASP | supercell | pbesol | 300 eV | 48 | one point | +1 | −196.20402 | −1.422 −1.357 0.607 2.839 |
| VASP | supercell | pbesol | 300 eV | 48 | one point | -1 | −198.16734 | −1.294 −1.219 2.636 2.715 |
| VASP | supercell | pbesol | 300 eV | 48 | one point |  | −196.86062 | −1.496 −1.455 2.762 2.838; −1.497 −1.381 −1.319 2.764 |
| VASP | supercell | pbesol | 300 eV | 48 | one point |  | −196.70822 | −1.503 −1.408 2.801 2.889; −1.494 −1.434 −0.877 2.802 |
| VASP | supercell | pbesol | 300 eV | 48 | one point |  | −196.85308 | −1.509 −1.491 2.766 2.839; −1.506 −1.413 −1.358 2.768 |
| VASP | supercell | r2scan+rvv10 | 420 eV | 48 | one point |  | −860.34673 | −1.741 −1.683 3.096 3.108 |
| VASP | supercell | r2scan+rvv10 | 420 eV | 48 | one point | -1 | −853.79379 | −1.575 −1.514 2.837 2.905 |
| VASP | supercell | r2scan+rvv10 | 420 eV | 48 | one point | +1 | −851.14009 | −1.661 −1.595 0.607 2.857 |
| VASP | supercell | r2scan+rvv10 | 420 eV | 48 | one point |  | −852.21887 | −1.785 −1.754 2.960 3.028; −1.776 −1.635 −1.572 2.962 |
| VASP | supercell distorted for a carrier | pbesol | 300 eV | 48 | one point | -1 | −197.02360 | −0.547 0.723 2.521 2.599 |
| VASP | supercell distorted for a carrier | pbesol | 300 eV | 48 | one point | -1 | −197.36834 | −0.423 −0.115 2.444 2.539 |
| VASP | supercell distorted for a carrier | pbesol | 300 eV | 48 | one point | -1 | −197.22329 | −0.744 0.263 2.622 2.705 |
| VASP | supercell distorted for a carrier | pbesol | 300 eV | 48 | one point | -1 | −197.04420 | −0.520 0.396 2.463 2.570 |
| VASP | supercell distorted for a carrier | pbesol | 300 eV | 48 | one point | -1 | −196.99273 | −0.782 0.384 2.550 2.626 |
| VASP | supercell distorted for a carrier | r2scan+rvv10 | 420 eV | 48 | one point | -1 | −852.64092 | −0.809 0.430 2.720 2.793 |
| VASP | supercell | pbesol | 300 eV | 48 | one point | -1 | −198.16731 | −1.303 −1.227 2.634 2.720 |
| VASP | supercell | pbesol | 300 eV | 48 | one point |  | −193.94710 | −1.448 −1.395 2.873 2.891 |
